# Local structure and the atoms' vibrations: Na2Cu4TeCl8, polymorph S4

The nominal charges in Na2Cu4TeCl8 are Na +1, Cu +2, Te -2 and Cl -1.

Local structure and the atoms' vibrations of polymorph S4: near contacts, from the learned potential's harmonic phonons
| Pair | Contacts in the primitive cell | Mean length (Å) | Static variance (Å²) | Thermal σ² at 20 K (Å²) | At 300 K | Range of lengths (Å) | Range of σ² at 300 K |
| --- | --- | --- | --- | --- | --- | --- | --- |
| Na–Cl | 24 | 2.841 | 0.0124 | 0.0099 | 0.0495 | 2.700 to 3.104 | 0.0155 to 0.2871 |
| Na–Cu | 1 | 3.331 | 0.0000 | 0.0076 | 0.0327 | 3.331 to 3.331 | 0.0327 to 0.0327 |
| Cu–Cl | 21 | 2.289 | 0.0074 | 0.0034 | 0.0090 | 2.155 to 2.420 | 0.0037 to 0.0243 |
| Te–Cl from 2.40 Å | 4 | 2.417 | 0.0004 | 0.0021 | 0.0041 | 2.397 to 2.447 | 0.0037 to 0.0049 |
| Te–Cl from 2.76 Å | 4 | 2.885 | 0.0091 | 0.0046 | 0.0199 | 2.761 to 3.016 | 0.0160 to 0.0257 |
| Cu–Te | 4 | 2.500 | 0.0001 | 0.0025 | 0.0076 | 2.494 to 2.512 | 0.0071 to 0.0084 |

The atoms' vibrations in S4, where β is the reduced partition function ratio for a nominal isotope one unit heavier than the element's mean mass
| Element | Kinetic energy at 300 K (meV) | Mean force constant (N/m) | 1000 ln β per mass unit at 300 K | At 600 K |
| --- | --- | --- | --- | --- |
| Na | 40.36 | 29 | 2.54 | 0.64 |
| Cl | 41.35 | 74 | 2.73 | 0.70 |
| Cu | 40.16 | 71 | 0.83 | 0.21 |
| Te | 40.44 | 172 | 0.50 | 0.13 |

Limits and warnings
The motion is harmonic, so the peaks are symmetric. These values have no error bar of their own. In a shaken cell the potential's harmonic forces are 1.03 times r²SCAN+rVV10's, and σ² goes as the inverse square root of that ratio when cold and as its inverse when hot.
For these phonons DFT's structure of S4 was relaxed afresh in the learned potential, which changed it by 2.9% in volume and up to 0.62 Å in an atom's place. The phonons are those of the result, which can differ from the search's structure too.
In S4 65% of the rms force at 300 K isn't harmonic, so its values at that temperature and above are rough.
For Na in S4 48% of the rms force isn't harmonic at 100 K, so that element's motion is rough from there.
No separate long-range electric term is added to the phonons, so the splitting of longitudinal from transverse optical modes is missing at Γ and rough near it.
The Na–Cl shell has no clear end, as the next distance after 3.104 Å is 3.400 Å.
The Na–Cu shell has no clear end, as the next distance after 3.331 Å is 3.480 Å.

Wall time and hardware
The phonons, the pair distributions and the neutron spectra together, in the learned potential, for S4 (30 atoms in the cell): 16 s on one H100 and 20 CPU cores, both shared with up to five other calculations.
